# The study of a defect for SnB4O7: Sr2SnB12O21

Its self-consistent runs, the preliminary ones and those for corrections included. Energies and band edges depend on the cutoff and k-points, and different programs and functionals share no zero. A gap that is reported also takes in k-points off these meshes
| Program | Functional | Cutoff (eV) | Cell | Å³/atom | k-points | Energy (eV) | Band edges on its mesh (eV) | Pressure (GPa) | Largest force (eV/Å) |
| --- | --- | --- | --- | --- | --- | --- | --- | --- | --- |
| Our DFT code | r2scan+rvv10 | 500 | Sn2B8O14 | 8.457 | 18 | −21302.00103 | 8.5627 12.6391 | −0.241 | 0.0764 |
| Our DFT code | r2scan+rvv10 | 500 | Sn2B8O14 | 8.454 | 18 | −21302.00253 | 8.5891 12.6639 | 0.002 | 0.0026 |
| Our DFT code | r2scan+rvv10 | 500 | Sn2B8O14 | 8.454 | 48 | −21302.00254 | 8.6160 12.6639 | 0.002 | 0.0026 |
| Our DFT code | r2scan (the frozen core as stored) | 500 | Sn2B8O14 | 8.454 | 18 | −21310.27946 | 8.5942 12.7171 | 1.133 | 0.0560 |
| Our DFT code | r2scan (the frozen core as stored) | 500 | Sn2B8O14 | 8.454 | 48 | −21310.27948 | 8.6208 12.7171 | 1.133 | 0.0560 |
| Our DFT code | r2scan (the frozen core as stored) | 500 | Sn2B8O14 | 8.454 | 48 | −21310.27948 | 8.6208 12.7171 |  |  |
| Our DFT code | hse06 (the frozen core as stored) | 500 | Sn2B8O14 | 8.454 | 16 | −21265.21045 | 7.9644 12.9108 |  |  |
| Our DFT code | r2scan (the frozen core as stored) | 500 | Sn2B8O14 | 8.454 | 32 | −21310.27947 | 8.6208 12.7171 | 1.133 | 0.0560 |
| VASP | r2scan | 420 | Sn2B8O14 | 8.454 | 32 | −249.06999 |  | −1.175 | 0.0490 |
| VASP | r2scan+rvv10 | 420 | Sn2B8O14 | 8.454 | 32 | −245.90432 |  | −2.373 | 0.0731 |
| Our DFT code | r2scan | 500 | Sn2B8O14 | 8.454 | 18 | −21310.26171 | 8.5978 12.7187 | 1.240 | 0.0471 |
| Our DFT code | r2scan | 500 | Sn2B8O14 | 8.454 | 48 | −21310.26172 | 8.6245 12.7187 | 1.241 | 0.0471 |
| Our DFT code | r2scan | 500 | Sn2B8O14 | 8.454 | 18 | −21310.26171 | 8.5978 12.7187 |  |  |
| VASP | r2scan+rvv10 | 420 | B12 | 7.224 | 32 | −87.84934 |  | 0.041 | 0.0627 |
| VASP | r2scan+rvv10 | 420 | Sn2 | 35.394 | 35 | −48.67531 |  | −0.594 | 0.0000 |
| VASP | r2scan+rvv10 | 420 | Sr1 | 56.701 | 45 | −14.82894 |  | −0.125 | 0.0000 |
| Our DFT code | r2scan+rvv10 (spin) | 500 | B4O6 | 7.431 | 30 | −4045.40349 | 5.5410 14.8335 | −0.902 | 0.0342 |
| Our DFT code | r2scan+rvv10 | 500 | B4O6 | 7.392 | 24 | −4045.40550 | 5.6008 14.9559 | 0.064 | 0.0359 |
| Our DFT code | r2scan+rvv10 | 500 | B4O6 | 7.392 | 92 | −4045.40548 | 5.5974 14.9559 | 0.064 | 0.0359 |
| Our DFT code | r2scan+rvv10 (spin) | 500 | O36Sn12B16 | 13.301 | 7 | −95445.52083 | 5.8373 8.8176 | −1.828 | 0.1586 |
| Our DFT code | r2scan+rvv10 | 500 | O36Sn12B16 | 12.966 | 6 | −95445.72300 | 6.1379 9.0598 | −0.013 | 0.0269 |
| Our DFT code | r2scan+rvv10 | 500 | O36Sn12B16 | 12.966 | 20 | −95445.72352 | 6.1379 9.0598 | −0.014 | 0.0270 |
| Our DFT code | r2scan+rvv10 (spin) | 500 | Sn2O4 | 12.091 | 24 | −14347.62643 | 8.8594 10.6065 | −1.391 | 0.0435 |
| Our DFT code | r2scan+rvv10 | 500 | Sn2O4 | 12.001 | 15 | −14347.62801 | 8.9726 10.7883 | −0.029 | 0.0002 |
| Our DFT code | r2scan+rvv10 | 500 | Sn2O4 | 12.001 | 64 | −14347.62949 | 8.9719 10.7881 | −0.003 | 0.0011 |
| Our DFT code | r2scan+rvv10 (spin) | 500 | Sr2B8O14 | 8.378 | 18 | −16346.83860 | 7.1863 15.1629 | −0.948 | 0.0768 |
| Our DFT code | r2scan+rvv10 | 500 | Sr2B8O14 | 8.300 | 13 | −16346.84992 | 7.3044 15.3671 | 0.027 | 0.0090 |
| Our DFT code | r2scan+rvv10 | 500 | Sr2B8O14 | 8.300 | 48 | −16346.84996 | 7.3239 15.3671 | 0.027 | 0.0090 |

Its other runs
| Program | Run | Functional | Cutoff or basis | Atoms | k-mesh | Charge | Energy (eV) | Levels round the gap (eV) |
| --- | --- | --- | --- | --- | --- | --- | --- | --- |
| VASP | supercell | pbesol | 420 eV | 120 | one point |  | −965.88942 | 4.556 4.557 8.628 9.137 |
| VASP | supercell | pbesol | 420 eV | 120 | one point |  | −968.27651 | 4.449 4.505 8.608 9.076 |
| VASP | supercell | pbesol | 420 eV | 120 | one point | +2 | −977.28798 | 4.323 4.486 4.514 8.622 |
| VASP | supercell | pbesol | 420 eV | 120 | one point | +2 | −977.28752 | 4.321 4.483 4.512 8.618 |
| VASP | supercell | pbesol | 420 eV | 120 | one point | +2 | −973.56021 | 4.454 4.585 6.322 8.647 |
| VASP | supercell | pbesol | 420 eV | 120 | one point | -2 | −951.11602 | 4.493 8.566 9.064 9.159 |
| VASP | supercell | pbesol | 420 eV | 120 | one point | -2 | −951.11546 | 4.490 8.565 9.064 9.160 |
| VASP | supercell | pbesol | 420 eV | 120 | one point | -2 | −951.11585 | 4.494 8.566 9.065 9.160 |
| VASP | supercell | pbesol | 420 eV | 120 | one point | -2 | −951.11412 | 4.495 8.567 9.064 9.160 |
| VASP | supercell | pbesol | 420 eV | 120 | one point | -2 | −951.11619 | 4.495 8.567 9.067 9.161 |
| VASP | supercell | pbesol | 420 eV | 120 | one point | -1 | −959.72210 | 4.479 8.496 8.989 9.112; 4.441 4.508 8.649 9.132 |
| VASP | supercell | pbesol | 420 eV | 120 | one point | -1 | −959.72522 | 4.486 8.502 8.997 9.115; 4.447 4.515 8.655 9.139 |
| VASP | supercell | pbesol | 420 eV | 120 | one point | +1 | −972.79412 | 4.463 4.480 8.602 9.100; 4.339 4.499 4.541 8.634 |
| VASP | supercell | pbesol | 420 eV | 120 | one point | +1 | −972.79611 | 4.456 4.474 8.591 9.092; 4.332 4.490 4.537 8.624 |
| VASP | supercell | pbesol | 420 eV | 120 | one point | +1 | −972.79511 | 4.458 4.475 8.594 9.093; 4.335 4.492 4.539 8.627 |
| VASP | supercell | r2scan+rvv10 | 420 eV | 120 | one point |  | −1229.60260 | 5.144 5.149 9.756 10.257 |
| VASP | supercell | r2scan+rvv10 | 420 eV | 120 | one point |  | −1225.48149 | 4.964 5.015 9.648 10.099 |
| VASP | supercell | r2scan+rvv10 | 420 eV | 120 | one point | +2 | −1231.88904 | 4.972 5.093 7.130 9.687 |
| VASP | neutral supercell distorted for a carrier | pbesol | 420 eV | 120 | one point |  | −967.58852 | 4.410 5.545 8.562 9.032 |
| VASP | neutral supercell distorted for a carrier | pbesol | 420 eV | 120 | one point |  | −967.57004 | 4.409 5.567 8.565 9.032 |
| VASP | neutral supercell distorted for a carrier | pbesol | 420 eV | 120 | one point |  | −967.56046 | 4.398 5.602 8.563 9.057 |
| VASP | neutral supercell distorted for a carrier | pbesol | 420 eV | 120 | one point |  | −967.54788 | 4.406 5.616 8.571 9.066 |
| VASP | neutral supercell distorted for a carrier | r2scan+rvv10 | 420 eV | 120 | one point |  | −1224.69822 | 4.901 6.257 9.602 10.078 |
| VASP | neutral supercell distorted for a carrier | r2scan+rvv10 | 420 eV | 120 | one point |  | −1224.75179 | 4.909 6.167 9.594 10.029 |
| VASP | supercell | pbesol | 420 eV | 120 | one point |  | −968.27526 | 4.460 4.501 8.608 9.084 |
| VASP | supercell | pbesol | 420 eV | 120 | one point |  | −968.27589 | 4.459 4.503 8.608 9.081 |
